# Powder patterns and thermal motion: SiMo3H22, polymorph S1

DFT here is VASP in r²SCAN+rVV10.

The nominal charges in SiMo3H22 are Si +4, Mo +6 and H -1.

Conventional cell of polymorph S1 in DFT, without thermal expansion
| Space group | a (Å) | b | c | α (°) | β | γ |
| --- | --- | --- | --- | --- | --- | --- |
| P1 | 2.943 | 5.048 | 37.220 | 86.6 | 89.8 | 90.0 |

Its highest X-ray peaks from 2θ = 3.1° to 70°, simulated for a wavelength of 1.5406 Å and lines 0.12° wide, each given by the reflection that adds the most at its top
| h k l | d (Å) | 2θ (°) | Peak's height (highest = 100) |
| --- | --- | --- | --- |
| 0 0 2 | 18.576 | 4.75 | 100 |
| 0 0 3 | 12.384 | 7.13 | 19 |
| 0 0 4 | 9.288 | 9.51 | 2 |
| 1 −1 0 | 2.541 | 35.29 | 2 |
| 0 0 16 | 2.322 | 38.75 | 3 |
| 1 1 −7 | 2.263 | 39.80 | 2 |

Limits and warnings
Texture, absorption, anomalous scattering and diffuse scattering are left out.
The peaks' angles have no error bar, since the learned potential's relaxed structure is too far from DFT's for their lines to be compared.
No thermal factors or expansion could be calculated for S1, since too many of its interpolated phonons in the learned potential are imaginary.
Ordinary hydrogen gives neutrons a large incoherent background, and the deuteride's strengths would differ.
